# Excerpts of the magnetic runs: KGdAl8O14 (part 1 of 2)

The nominal charges in KGdAl8O14 are K +1, Gd +3, Al +3 and O -2.

Starting structure, polymorph S7, as r²SCAN+rVV10 relaxed it
atoms  volume (Å³ an atom)
24     12.771

Our DFT code, linear response in r²SCAN+U, polymorph S7, in a first state, with U in = Gd 4.0 eV, cell repeated 2×1×1
Crystal: 48 atoms, lattice volume = 613.008 Å³
Gd (atom 23 and its equivalents): n₀ = 7.0344, χ₀ = -0.0096 eV⁻¹, χ = -0.0094 eV⁻¹, U = 2.341 eV

Mean energy of the shell's filled levels (eV), polymorph S7, and the U at which r²SCAN+U meets HSE06: U in + (HSE06 − at U in) / (at U in + 1 − at U in)
element  measured from                      HSE06   at U in  at U in + 1  U (eV)
Gd       the mean of the filled O p levels  -1.896  -2.363   -2.895       3.12

Our DFT code, linear response in r²SCAN+U, polymorph S7, in the lowest state of the search below, with U in = Gd 3.12 eV, cell repeated 2×1×1
Crystal: 48 atoms, lattice volume = 613.008 Å³
Gd (atom 23 and its equivalents): n₀ = 7.0385, χ₀ = -0.0112 eV⁻¹, χ = -0.0109 eV⁻¹, U = 2.713 eV

Mean energy of the shell's filled levels (eV), polymorph S7, and the U at which r²SCAN+U meets HSE06: U in + (HSE06 − at U in) / (at U in + 1 − at U in)
element  measured from                      HSE06   at U in  at U in + 1  U (eV)
Gd       the mean of the filled O p levels  -1.896  -1.89    -2.428       3.13

U by element, polymorph S7. The U used comes from the state before the last search, as the mean over that element's sites, and the last column is how far it moves when recalculated in that search's lowest state
element  U used (eV)  from              change (eV)
Gd       3.12         matched to HSE06  0.01

Occupation-matrix control in r²SCAN+U, polymorph S7, Gd with 7 electrons: 1 of 1 starts converged (its two orbital bases give 1 distinct high-spin filling), and the lowest 1 are listed
start                                              above lowest (eV an ion)  gap (eV)  moments (μB)
↑ x3 y3 z3 x(y2-z2) y(z2-x2) z(x2-y2) xyz, ↓ none  0.0000                    4.54      Gd +6.91

Our DFT code, U-ramping in r²SCAN+U, polymorph S7 (some columns)
ramp step   1: up U = 0.0000 eV  F+E_penalty+E_count = -23213.39976251 eV  (n_scf = 22, accepted)
ramp step   2: up U = 0.2500 eV  F+E_penalty+E_count = -23213.39128959 eV  (n_scf = 8, accepted)
ramp step   3: up U = 0.5000 eV  F+E_penalty+E_count = -23213.38308510 eV  (n_scf = 8, accepted)
ramp step   4: up U = 1.0000 eV  F+E_penalty+E_count = -23213.36743490 eV  (n_scf = 10, accepted)
ramp step   5: up U = 1.5000 eV  F+E_penalty+E_count = -23213.35272445 eV  (n_scf = 9, accepted)
ramp step   6: up U = 2.2500 eV  F+E_penalty+E_count = -23213.33224990 eV  (n_scf = 10, accepted)
ramp step   7: up U = 3.0000 eV  F+E_penalty+E_count = -23213.31347819 eV  (n_scf = 9, accepted)
ramp step   8: up U = 3.1200 eV  F+E_penalty+E_count = -23213.31061881 eV  (n_scf = 7, accepted)

The routes to the ground state at that U, polymorph S7. Each is named for its start, which the run is free to leave. The fillings tried have the nominal charge's count of electrons, or one within an electron of it. Where none of them beat the state that the search began with, an element's lowest filling is that state's
route                          E (eV)        gap (eV)  moments (μB)
lowest of all                  -23213.31062  4.541     Gd +6.91
each element's lowest filling  -23213.31062  4.541     Gd +6.91
Our code's search              -23213.31062  4.541     Gd +6.91
U-ramping                      -23213.31062  4.541     Gd +6.91

The state that goes on, after relaxation of the cell and atoms in r²SCAN+U+D4, polymorph S7
state      atoms  volume (Å³ an atom)  space group  E (eV)        gap (eV)  moments (μB)
filling 1  24     12.789               C2           -23215.16064  4.533     Gd +6.91

The primitive cell to which the supercells and wavevectors below refer, and its spins, polymorph S7
a =  -1.6370   0.0013   5.2698  (Å; length 5.518)
b =   6.4665  -4.5048   0.0048  (Å; length 7.881)
c =   6.4643   4.5016   0.0063  (Å; length 7.877)
element  fractional position   moment (μB)
Gd       0.9995 0.6784 0.3215  +6.91

Collinear spin orders in r²SCAN+U, polymorph S7: the lowest 13 of 13, each against parallel spins in its own supercell (rows of the matrix on the primitive cell)
supercell    spins  above parallel (meV a primitive cell)  gap (eV)
100/010/003  uud    -0.000                                 4.55
100/011/003  uud    -0.000                                 4.55
100/010/002  ud     -0.000                                 4.56
100/010/004  uuud   -0.000                                 4.54
101/012/003  uud    0.000                                  4.55
101/010/002  ud     0.000                                  4.56
102/010/004  uudd   0.000                                  4.56
100/012/004  uudd   0.000                                  4.56
102/012/004  uudd   0.000                                  4.56
300/010/001  uud    0.000                                  4.55
101/011/002  ud     0.001                                  4.56
200/010/001  ud     0.001                                  4.56
100/011/002  ud     0.001                                  4.56

The order that is called the lowest from here on, polymorph S7
uu in 100/010/002
It lies 0.000 meV a primitive cell above uud in 100/010/003, and is taken because a near-tie goes to the earlier supercell in a fixed list, and to parallel spins.

Heisenberg fit, E = −Σ J s·s′ over pairs of unit spins within 8.83 Å, polymorph S7: 13 orders, rms energy 0.000 meV, rms miss of an order that is left out 0.000 meV
pair   distance (Å)  pairs a cell  J (meV)         error (meV)
Gd–Gd  5.52–5.52     1             0.000           0.000
Gd–Gd  7.88–7.88     2             not determined
Gd–Gd  8.45–8.45     2             not determined

Our DFT code, HSE06, polymorph S7, the lowest order, run in supercell 100/010/002
Crystal: 48 atoms, lattice volume = 613.882 Å³
Magnetization: 14.0000 μB (142.0000 up, 128.0000 down)
Absolute magnetization: 14.1700 μB (∫|ρ↑−ρ↓|, with the PAW one-centre terms)
E sigma→0 (E₀):  -46312.476514 eV

Our DFT code, HSE06, polymorph S7, a rival (ud in 100/010/002), run in supercell 100/010/002
Crystal: 48 atoms, lattice volume = 613.882 Å³
Magnetization: 0.0000 μB (135.0000 up, 135.0000 down)
Absolute magnetization: 14.1699 μB (∫|ρ↑−ρ↓|, with the PAW one-centre terms)
E sigma→0 (E₀):  -46312.476514 eV

That rival above the lowest order, polymorph S7. It is the closest among the orders that fit one supercell with the lowest, kept their moments before the hybrid and differ from it in the fitted pairs' alignments. The hybrid's difference is rounded to a hundredth of a meV
functional  meV a primitive cell
r²SCAN+U    -0.000
HSE06       -0.000
other orders that lie below that rival in r²SCAN+U and weren't run in HSE06: 2, the nearest within 0.000 meV of the lowest

No Monte Carlo for polymorph S7, as the fit doesn't determine the couplings: the orders' rms energy is under a tenth of a meV
range of the orders' energies, a spin, over k_B (K): 0.0086

The lowest order after its own relaxation in r²SCAN+U+D4, polymorph S7. A supercell has its own k-mesh, so this energy doesn't compare with the primitive cell's
state         atoms  volume (Å³ an atom)  space group  E (eV)        gap (eV)  moments (μB)
lowest order  48     12.789               C2           -46430.32099  4.533     Gd +6.91,+6.91



Our DFT code, the lowest of the runs with spin–orbit coupling, polymorph S7. Fully relativistic potentials give this energy a zero of its own.
Magnetization: |M| = 13.9408 μB,  M = (-0.0000, +13.9408, -0.0000) μB
E sigma→0 (E₀):  -46384.679637 eV
--- Hubbard shell moments (per corrected site; Tr N in electrons; μ in μ_B) ---
  shell 0 (Gd): Tr N=7.0379  μ_S=(-0.0000, +6.9284, -0.0000)  μ_L=(+0.0000, +0.0145, +0.0000)  μ=(+0.0000, +6.9429, +0.0000)
  shell 1 (Gd): Tr N=7.0379  μ_S=(-0.0000, +6.9284, -0.0000)  μ_L=(+0.0000, +0.0145, +0.0000)  μ=(+0.0000, +6.9429, +0.0000)

Our DFT code, high-frequency dielectric tensor by linear response in HSE06, polymorph S7, and the hybrid's share of exact exchange
  2.593   -0.000    0.042
 -0.000    2.601    0.000
  0.042    0.000    2.698
3 / trace = 3 / 7.892 = 0.38

On the structure relaxed in r2SCAN+EpsX+D4, polymorph S7 (48 atoms, C2, 12.478 Å³ an atom). The gaps are between the points of a coarse k-mesh, and so are upper limits
method and order              E (eV)        gap (eV)  net moment (μB)  moments (μB)
r2SCAN+EpsX+D4, lowest order  -46407.35453  7.995     14.0             Gd +6.94,+6.94
HSE06+D4, lowest order        -46320.90883  5.766     14.0             Gd +6.90,+6.90

The lowest order's own cell after that relaxation, and its moments over 0.3 μB, polymorph S7
a =  -1.6262   0.0001   5.2270  (Å; length 5.474)
b =   6.4116  -4.4675   0.0020  (Å; length 7.815)
c =   6.4114  13.4022   0.0022  (Å; length 14.857)
element  fractional position   moment (μB)
Gd       0.9994 0.8394 0.1606  +6.94
Gd       0.9994 0.3393 0.6606  +6.94

Starting structure, polymorph F2 (state F2-1), from a relaxation in r²SCAN+rVV10 that didn't meet its tolerances
atoms  volume (Å³ an atom)
48     10.990

Our DFT code, linear response in r²SCAN+U, polymorph F2, in a first state, with U in = Gd 4.0 eV, cell repeated 2×1×1
Crystal: 96 atoms, lattice volume = 1055.061 Å³
Gd (atom 46 and its equivalents): n₀ = 7.0312, χ₀ = -0.0099 eV⁻¹, χ = -0.0097 eV⁻¹, U = 2.414 eV
Gd (atom 47 and its equivalents): n₀ = 7.0312, χ₀ = -0.0099 eV⁻¹, χ = -0.0097 eV⁻¹, U = 2.414 eV

Mean energy of the shell's filled levels (eV), polymorph F2, and the U at which r²SCAN+U meets HSE06: U in + (HSE06 − at U in) / (at U in + 1 − at U in)
element  measured from                      HSE06   at U in  at U in + 1  U (eV)
Gd       the mean of the filled O p levels  -2.964  -3.401   -3.937       3.18

Our DFT code, linear response in r²SCAN+U, polymorph F2, in the lowest state of the search below, with U in = Gd 3.18 eV, cell repeated 2×1×1
Crystal: 96 atoms, lattice volume = 1055.061 Å³
Gd (atom 46 and its equivalents): n₀ = 7.0352, χ₀ = -0.0117 eV⁻¹, χ = -0.0114 eV⁻¹, U = 2.743 eV
Gd (atom 47 and its equivalents): n₀ = 7.0352, χ₀ = -0.0117 eV⁻¹, χ = -0.0114 eV⁻¹, U = 2.743 eV

Mean energy of the shell's filled levels (eV), polymorph F2, and the U at which r²SCAN+U meets HSE06: U in + (HSE06 − at U in) / (at U in + 1 − at U in)
element  measured from                      HSE06   at U in  at U in + 1  U (eV)
Gd       the mean of the filled O p levels  -2.964  -2.958   -3.498       3.19

U by element, polymorph F2. The U used comes from the state before the last search, as the mean over that element's sites, and the last column is how far it moves when recalculated in that search's lowest state
element  U used (eV)  from              change (eV)
Gd       3.18         matched to HSE06  0.01

Occupation-matrix control in r²SCAN+U, polymorph F2, Gd with 7 electrons: 1 of 1 starts converged (its two orbital bases give 1 distinct high-spin filling), and the lowest 1 are listed
start                                              above lowest (eV an ion)  gap (eV)  moments (μB)
↑ x3 y3 z3 x(y2-z2) y(z2-x2) z(x2-y2) xyz, ↓ none  0.0000                    4.67      Gd +6.91,+6.91

Our DFT code, U-ramping in r²SCAN+U, polymorph F2 (some columns)
ramp step   1: up U = 0.0000 eV  F+E_penalty+E_count = -46426.63725918 eV  (n_scf = 29, accepted)
ramp step   2: up U = 0.2500 eV  F+E_penalty+E_count = -46426.62075371 eV  (n_scf = 10, accepted)
ramp step   3: up U = 0.5000 eV  F+E_penalty+E_count = -46426.60485771 eV  (n_scf = 10, accepted)
ramp step   4: up U = 1.0000 eV  F+E_penalty+E_count = -46426.57477192 eV  (n_scf = 10, accepted)
ramp step   5: up U = 1.5000 eV  F+E_penalty+E_count = -46426.54677379 eV  (n_scf = 10, accepted)
ramp step   6: up U = 2.2500 eV  F+E_penalty+E_count = -46426.50825254 eV  (n_scf = 11, accepted)
ramp step   7: up U = 3.0000 eV  F+E_penalty+E_count = -46426.47338259 eV  (n_scf = 10, accepted)
ramp step   8: up U = 3.1800 eV  F+E_penalty+E_count = -46426.46550001 eV  (n_scf = 8, accepted)

The routes to the ground state at that U, polymorph F2. Each is named for its start, which the run is free to leave. The fillings tried have the nominal charge's count of electrons, or one within an electron of it. Where none of them beat the state that the search began with, an element's lowest filling is that state's
route                          E (eV)       gap (eV)  moments (μB)
lowest of all                  -46426.4655  4.67      Gd +6.91,+6.91
each element's lowest filling  -46426.4655  4.671     Gd +6.91,+6.91
Our code's search              -46426.4655  4.67      Gd +6.91,+6.91
U-ramping                      -46426.4655  4.67      Gd +6.91,+6.91

The state that goes on, after relaxation of the cell and atoms in r²SCAN+U+D4, polymorph F2
state      atoms  volume (Å³ an atom)  space group  E (eV)        gap (eV)  moments (μB)
filling 1  48     10.997               C2           -46430.63869  4.668     Gd +6.91,+6.91

The primitive cell to which the supercells and wavevectors below refer, and its spins, polymorph F2
a =   0.8723  -0.0002  -4.7597  (Å; length 4.839)
b =   0.0004  -8.3877  -0.0002  (Å; length 8.388)
c = -13.2224  -4.1933   0.0009  (Å; length 13.871)
element  fractional position   moment (μB)
Gd       0.8892 0.2942 0.7500  +6.91
Gd       0.1112 0.0444 0.2498  +6.92

Collinear spin orders in r²SCAN+U, polymorph F2: the lowest 14 of 15, each against parallel spins in its own supercell (rows of the matrix on the primitive cell)
supercell    spins  above parallel (meV a primitive cell)  gap (eV)
100/010/001  ud     -0.027                                 4.64
100/010/002  uddu   -0.021                                 4.64
100/011/002  uudd   -0.017                                 4.63
100/011/002  uuud   -0.014                                 4.62
100/010/002  uuud   -0.014                                 4.63
100/011/002  uddu   -0.009                                 4.63
100/010/002  uudd   -0.006                                 4.64
101/010/002  uuud   0.007                                  4.63
101/011/002  uuud   0.007                                  4.62
200/010/001  uddu   0.010                                  4.64
101/011/002  uudd   0.020                                  4.63
101/010/002  uddu   0.024                                  4.64
101/010/002  uudd   0.030                                  4.64
101/011/002  uddu   0.034                                  4.63

The order that is called the lowest from here on, polymorph F2
ud in 100/010/001

Heisenberg fit, E = −Σ J s·s′ over pairs of unit spins within 8.74 Å, polymorph F2: 15 orders, rms energy 0.022 meV, rms miss of an order that is left out 0.001 meV
pair   distance (Å)  pairs a cell  J (meV)  error (meV)
Gd–Gd  4.84–4.84     2             0.010    0.000
Gd–Gd  6.50–6.50     1             0.002    0.000
Gd–Gd  8.03–8.03     1             0.000    0.000
Gd–Gd  8.07–8.07     2             -0.000   0.000
Gd–Gd  8.16–8.17     3             -0.005   0.000
Gd–Gd  8.39–8.39     2             0.000    0.000

Our DFT code, HSE06, polymorph F2, the lowest order, run in supercell 100/010/002
Crystal: 96 atoms, lattice volume = 1055.753 Å³
Magnetization: 0.0000 μB (270.0000 up, 270.0000 down)
Absolute magnetization: 28.3928 μB (∫|ρ↑−ρ↓|, with the PAW one-centre terms)
E sigma→0 (E₀):  -92623.564161 eV

Our DFT code, HSE06, polymorph F2, a rival (uddu in 100/010/002), run in supercell 100/010/002
Crystal: 96 atoms, lattice volume = 1055.753 Å³
Magnetization: 0.0000 μB (270.0000 up, 270.0000 down)
Absolute magnetization: 28.3928 μB (∫|ρ↑−ρ↓|, with the PAW one-centre terms)
E sigma→0 (E₀):  -92623.564160 eV

That rival above the lowest order, polymorph F2. It is the closest among the orders that fit one supercell with the lowest, kept their moments before the hybrid and differ from it in the fitted pairs' alignments. The hybrid's difference is rounded to a hundredth of a meV
functional  meV a primitive cell
r²SCAN+U    0.006
HSE06       0.000

No Monte Carlo for polymorph F2, as the fit doesn't determine the couplings: the orders' rms energy is under a tenth of a meV
range of the orders' energies, a spin, over k_B (K): 0.415

The lowest order after its own relaxation in r²SCAN+U+D4, polymorph F2
state         atoms  volume (Å³ an atom)  space group  E (eV)        gap (eV)  moments (μB)
lowest order  48     10.997               C2           -46430.63872  4.685     Gd +6.91,-6.91



Our DFT code, the lowest of the runs with spin–orbit coupling, polymorph F2. Fully relativistic potentials give this energy a zero of its own.
Magnetization: |M| = 0.0000 μB,  M = (+0.0000, +0.0000, -0.0000) μB
E sigma→0 (E₀):  -46384.516267 eV
--- Hubbard shell moments (per corrected site; Tr N in electrons; μ in μ_B) ---
  shell 0 (Gd): Tr N=7.0349  μ_S=(+6.8258, +0.0326, +1.2097)  μ_L=(+0.0139, +0.0000, +0.0026)  μ=(+6.8397, +0.0326, +1.2123)
  shell 1 (Gd): Tr N=7.0349  μ_S=(-6.8258, -0.0326, -1.2097)  μ_L=(-0.0139, -0.0001, -0.0026)  μ=(-6.8397, -0.0327, -1.2123)

Our DFT code, high-frequency dielectric tensor by linear response in HSE06, polymorph F2, and the hybrid's share of exact exchange
  2.953   -0.003    0.015
 -0.003    2.876   -0.000
  0.015   -0.000    2.868
3 / trace = 3 / 8.697 = 0.345
Our DFT code warned that the k-mesh looks too coarse for this response.

On the structure relaxed in r2SCAN+EpsX+D4, polymorph F2 (48 atoms, C2, 10.71 Å³ an atom). The gaps are between the points of a coarse k-mesh, and so are upper limits
method and order                E (eV)        gap (eV)  net moment (μB)  moments (μB)
r2SCAN+EpsX+D4, lowest order    -46410.12583  8.102     0.0              Gd +6.93,-6.93
r2SCAN+EpsX+D4, parallel spins  -46410.12582  8.021     14.0             Gd +6.93,+6.93
HSE06+D4, lowest order          -46321.56042  6.149     0.0              Gd +6.90,-6.90

The lowest order's own cell after that relaxation, and its moments over 0.3 μB, polymorph F2
a =   0.8643   0.0000  -4.7156  (Å; length 4.794)
b =  -0.0001  -8.3099  -0.0000  (Å; length 8.310)
c = -13.1185  -4.1551  -0.0023  (Å; length 13.761)
element  fractional position   moment (μB)
Gd       0.8863 0.2938 0.7500  +6.93
Gd       0.1140 0.0439 0.2497  -6.93

Starting structure, polymorph F3 (state F3-1), from a relaxation in r²SCAN+rVV10 that didn't meet its tolerances
atoms  volume (Å³ an atom)
48     11.194

Our DFT code, linear response in r²SCAN+U, polymorph F3, in a first state, with U in = Gd 4.0 eV, cell repeated 2×1×1
Crystal: 96 atoms, lattice volume = 1074.589 Å³
Gd (atom 46 and its equivalents): n₀ = 7.0376, χ₀ = -0.0106 eV⁻¹, χ = -0.0103 eV⁻¹, U = 2.765 eV
Gd (atom 47 and its equivalents): n₀ = 7.0381, χ₀ = -0.0107 eV⁻¹, χ = -0.0104 eV⁻¹, U = 2.792 eV

Mean energy of the shell's filled levels (eV), polymorph F3, and the U at which r²SCAN+U meets HSE06: U in + (HSE06 − at U in) / (at U in + 1 − at U in)
element  measured from                      HSE06   at U in  at U in + 1  U (eV)
Gd       the mean of the filled O p levels  -2.138  -2.612   -3.144       3.11

Our DFT code, linear response in r²SCAN+U, polymorph F3, in the lowest state of the search below, with U in = Gd 3.11 eV, cell repeated 2×1×1
Crystal: 96 atoms, lattice volume = 1074.589 Å³
Gd (atom 46 and its equivalents): n₀ = 7.0420, χ₀ = -0.0124 eV⁻¹, χ = -0.0119 eV⁻¹, U = 3.064 eV
Gd (atom 47 and its equivalents): n₀ = 7.0426, χ₀ = -0.0125 eV⁻¹, χ = -0.0120 eV⁻¹, U = 3.087 eV

Mean energy of the shell's filled levels (eV), polymorph F3, and the U at which r²SCAN+U meets HSE06: U in + (HSE06 − at U in) / (at U in + 1 − at U in)
element  measured from                      HSE06   at U in  at U in + 1  U (eV)
Gd       the mean of the filled O p levels  -2.138  -2.132   -2.669       3.12

U by element, polymorph F3. The U used comes from the state before the last search, as the mean over that element's sites, and the last column is how far it moves when recalculated in that search's lowest state
element  U used (eV)  from              change (eV)
Gd       3.11         matched to HSE06  0.01

Occupation-matrix control in r²SCAN+U, polymorph F3, Gd with 7 electrons: 1 of 1 starts converged (its two orbital bases give 1 distinct high-spin filling), and the lowest 1 are listed
start                                              above lowest (eV an ion)  gap (eV)  moments (μB)
↑ x3 y3 z3 x(y2-z2) y(z2-x2) z(x2-y2) xyz, ↓ none  0.0000                    4.36      Gd +6.90,+6.90

Our DFT code, U-ramping in r²SCAN+U, polymorph F3 (some columns)
ramp step   1: up U = 0.0000 eV  F+E_penalty+E_count = -46426.48417710 eV  (n_scf = 25, accepted)
ramp step   2: up U = 0.2500 eV  F+E_penalty+E_count = -46426.46569547 eV  (n_scf = 9, accepted)
ramp step   3: up U = 0.5000 eV  F+E_penalty+E_count = -46426.44780842 eV  (n_scf = 9, accepted)
ramp step   4: up U = 1.0000 eV  F+E_penalty+E_count = -46426.41371412 eV  (n_scf = 10, accepted)
ramp step   5: up U = 1.5000 eV  F+E_penalty+E_count = -46426.38169881 eV  (n_scf = 10, accepted)
ramp step   6: up U = 2.2500 eV  F+E_penalty+E_count = -46426.33719220 eV  (n_scf = 10, accepted)
ramp step   7: up U = 3.0000 eV  F+E_penalty+E_count = -46426.29644411 eV  (n_scf = 10, accepted)
ramp step   8: up U = 3.1100 eV  F+E_penalty+E_count = -46426.29075577 eV  (n_scf = 8, accepted)

The routes to the ground state at that U, polymorph F3. Each is named for its start, which the run is free to leave. The fillings tried have the nominal charge's count of electrons, or one within an electron of it. Where none of them beat the state that the search began with, an element's lowest filling is that state's
route                          E (eV)        gap (eV)  moments (μB)
lowest of all                  -46426.29076  4.355     Gd +6.90,+6.90
each element's lowest filling  -46426.29076  4.355     Gd +6.90,+6.90
Our code's search              -46426.29076  4.355     Gd +6.90,+6.90
U-ramping                      -46426.29076  4.355     Gd +6.90,+6.90

The state that goes on, after relaxation of the cell and atoms in r²SCAN+U+D4, polymorph F3
state      atoms  volume (Å³ an atom)  space group  E (eV)       gap (eV)  moments (μB)
filling 1  48     11.203               Cm           -46430.4181  4.362     Gd +6.90,+6.90

The primitive cell to which the supercells and wavevectors below refer, and its spins, polymorph F3
a =   2.3773   0.0004  -4.2111  (Å; length 4.836)
b =  -7.4019   0.0003  -4.2081  (Å; length 8.514)
c =  -4.8895  13.0600   0.0003  (Å; length 13.945)
element  fractional position   moment (μB)
Gd       0.7508 0.6117 0.0001  +6.90
Gd       0.7541 0.2127 0.0001  +6.90

Collinear spin orders in r²SCAN+U, polymorph F3: the lowest 13 of 13, each against parallel spins in its own supercell (rows of the matrix on the primitive cell)
supercell    spins  above parallel (meV a primitive cell)  gap (eV)
101/010/002  uudd   -0.836                                 4.49
100/010/001  ud     -0.797                                 4.42
100/010/002  uudd   -0.793                                 4.42
101/011/002  uudd   -0.540                                 4.47
100/011/002  uudd   -0.501                                 4.42
100/011/002  uuud   -0.401                                 4.33
100/010/002  uuud   -0.397                                 4.31
101/011/002  uuud   -0.396                                 4.36
101/010/002  uuud   -0.394                                 4.37
100/011/002  uddu   -0.302                                 4.36
101/011/002  uddu   -0.235                                 4.47
100/010/002  uddu   0.001                                  4.32
101/010/002  uddu   0.065                                  4.48

The order that is called the lowest from here on, polymorph F3
uudd in 101/010/002

Heisenberg fit, E = −Σ J s·s′ over pairs of unit spins within 13.5 Å, polymorph F3: 13 orders, rms energy 0.503 meV, rms miss of an order that is left out 0.006 meV
pair   distance (Å)  pairs a cell  J (meV)         error (meV)
Gd–Gd  3.40–3.40     1             -0.275          0.003
Gd–Gd  4.84–4.84     2             0.003           0.001
Gd–Gd  5.12–5.12     1             -0.149          0.002
Gd–Gd  5.91–5.91     2             0.013           0.001
Gd–Gd  7.02–7.06     2             0.000           0.001
Gd–Gd  8.51–8.51     2             -0.001          0.001
Gd–Gd  9.67–9.67     2             not determined
Gd–Gd  9.78–9.80     4             -0.000          0.000
Gd–Gd  10.25–10.26   2             not determined
Gd–Gd  10.91–10.91   1             not determined
Gd–Gd  10.97–10.97   1             not determined
Gd–Gd  11.91–11.91   1             not determined
Gd–Gd  12.85–12.87   4             not determined
Gd–Gd  12.90–12.90   2             not determined
Gd–Gd  13.31–13.31   4             -0.000          0.000

Our DFT code, HSE06, polymorph F3, the lowest order, run in supercell 101/010/002
Crystal: 96 atoms, lattice volume = 1075.459 Å³
Magnetization: 0.0000 μB (270.0000 up, 270.0000 down)
Absolute magnetization: 28.3253 μB (∫|ρ↑−ρ↓|, with the PAW one-centre terms)
E sigma→0 (E₀):  -92623.387523 eV

Our DFT code, HSE06, polymorph F3, a rival (ud in 100/010/001), run in supercell 101/010/002
Crystal: 96 atoms, lattice volume = 1075.459 Å³
Magnetization: 0.0000 μB (270.0000 up, 270.0000 down)
Absolute magnetization: 28.3253 μB (∫|ρ↑−ρ↓|, with the PAW one-centre terms)
E sigma→0 (E₀):  -92623.387461 eV

That rival above the lowest order, polymorph F3. It is the closest among the orders that fit one supercell with the lowest, kept their moments before the hybrid and differ from it in the fitted pairs' alignments. The hybrid's difference is rounded to a hundredth of a meV
functional  meV a primitive cell
r²SCAN+U    0.038
HSE06       0.030

Classical Monte Carlo on the fitted couplings, without anisotropy, polymorph F3. Those that aren't determined keep the damped fit's own values. The order parameter m is the root of the spins' share in their strongest wavevector, and the other columns are the largest cell's. χ is from the net moment's mean square with nothing subtracted, so in a cell with a net moment it grows with the cell
T (K)  m, 480 spins  m, 1344 spins  m, 3840 spins  C (k_B a spin)  χ (μB/T a spin)  net moment / saturation  wavevector
0.103  0.791         0.621          0.566          1.03            2.16             0.002                    0.5 0 0.375
0.136  0.672         0.646          0.490          0.95            2.29             0.003                    0.5 0 0.375
0.181  0.577         0.527          0.471          0.91            2.2              0.003                    0.5 0 0.25
0.24   0.584         0.461          0.377          1.07            2.47             0.004                    0.5 0 0.25
0.319  0.464         0.414          0.354          1.31            2.21             0.004                    0.5 0 0.375
0.423  0.397         0.297          0.228          1.29            2.21             0.004                    0.5 0 0.375
0.562  0.301         0.220          0.145          1.19            2.51             0.005                    0.5 0 0.125
0.746  0.244         0.157          0.102          0.90            2.3              0.006                    0.45 0 0
0.989  0.201         0.130          0.083          0.74            2.69             0.007                    0.45 0 0

Peaks in that Monte Carlo, polymorph F3
spins  peak of m's variance (K)  maximum of smoothed C (K)  its height (k_B a spin)
480    0.15                      0.0958                     1.18
1344   0.16                      0.488                      1.24
3840   0.32                      0.454                      1.32
peak of m's variance for 8 sets of couplings drawn from the fit's errors, each cooled through half as many temperatures, 480 spins (K): 0.18, 0.07, 0.27, 0.07, 0.17, 0.16, 0.07, 0.17
their standard deviation (K): 0.07
m at the lowest temperature (0.0356 K), from the smallest cell to the largest: 0.717, 0.563, 0.536
the largest cell's strongest wavevector at the 32 temperatures below the peak: 0.5 0 0.375 at 12; 0.5 0 0.125 at 9; 0.5 0 0.25 at 9; 0.5 0 0 at 2
its highest m there: 0.674, too low to establish an order with one wavevector

The lowest order after its own relaxation in r²SCAN+U+D4, polymorph F3. A supercell has its own k-mesh, so this energy doesn't compare with the primitive cell's
state         atoms  volume (Å³ an atom)  space group  E (eV)        gap (eV)  moments (μB)
lowest order  96     11.203               Cm           -92860.84068  4.505     Gd +6.90,+6.90,-6.90,-6.90



Our DFT code, the lowest of the runs with spin–orbit coupling, polymorph F3. Fully relativistic potentials give this energy a zero of its own.
Magnetization: |M| = 0.0000 μB,  M = (-0.0000, -0.0000, +0.0000) μB
E sigma→0 (E₀):  -92768.697043 eV
--- Hubbard shell moments (per corrected site; Tr N in electrons; μ in μ_B) ---
  shell 0 (Gd): Tr N=7.0417  μ_S=(+0.0000, +6.9241, -0.0000)  μ_L=(-0.0000, +0.0139, -0.0000)  μ=(-0.0000, +6.9380, -0.0000)
  shell 1 (Gd): Tr N=7.0422  μ_S=(-0.0000, +6.9236, +0.0000)  μ_L=(+0.0000, +0.0138, +0.0000)  μ=(+0.0000, +6.9374, +0.0000)
  shell 2 (Gd): Tr N=7.0417  μ_S=(-0.0000, -6.9241, +0.0000)  μ_L=(+0.0000, -0.0139, +0.0000)  μ=(+0.0000, -6.9380, +0.0000)
  shell 3 (Gd): Tr N=7.0422  μ_S=(+0.0000, -6.9236, -0.0000)  μ_L=(-0.0000, -0.0138, -0.0000)  μ=(-0.0000, -6.9374, -0.0000)



Our DFT code, high-frequency dielectric tensor by linear response in HSE06, polymorph F3, and the hybrid's share of exact exchange
  2.869    0.004    0.044
  0.004    2.864   -0.002
  0.044   -0.002    2.814
3 / trace = 3 / 8.547 = 0.351
Our DFT code warned that the k-mesh looks too coarse for this response.

On the structure relaxed in r2SCAN+EpsX+D4, polymorph F3 (96 atoms, Cm, 10.9 Å³ an atom). The gaps are between the points of a coarse k-mesh, and so are upper limits
method and order                E (eV)        gap (eV)  net moment (μB)  moments (μB)
r2SCAN+EpsX+D4, lowest order    -92818.90149  7.703     0.0              Gd +6.92,+6.93,-6.92,-6.93
r2SCAN+EpsX+D4, parallel spins  -92818.90012  7.52      28.0             Gd +6.92,+6.93,+6.92,+6.93
HSE06+D4, lowest order          -92642.7225   5.783     0.0              Gd +6.88,+6.89,-6.88,-6.89

The lowest order's own cell after that relaxation, and its moments over 0.3 μB, polymorph F3
a =  -7.3368  -0.0001  -4.1726  (Å; length 8.440)
b =  -4.7058  -0.0000   8.3386  (Å; length 9.575)
c =   4.8449  12.9480   0.0016  (Å; length 13.825)
element  fractional position   moment (μB)
Gd       0.6126 0.6227 0.0002  +6.92
Gd       0.2118 0.1208 0.0002  +6.93
Gd       0.6126 0.1227 0.0002  -6.92
Gd       0.2118 0.6208 0.0002  -6.93

Starting structure, polymorph S13, from a relaxation in r²SCAN+rVV10 that didn't meet its tolerances
atoms  volume (Å³ an atom)
48     11.148

Our DFT code, linear response in r²SCAN+U, polymorph S13, in a first state, with U in = Gd 4.0 eV, cell repeated 2×1×1
Crystal: 96 atoms, lattice volume = 1070.177 Å³
Gd (atom 46 and its equivalents): n₀ = 7.0360, χ₀ = -0.0101 eV⁻¹, χ = -0.0098 eV⁻¹, U = 2.601 eV

Mean energy of the shell's filled levels (eV), polymorph S13, and the U at which r²SCAN+U meets HSE06: U in + (HSE06 − at U in) / (at U in + 1 − at U in)
element  measured from                      HSE06   at U in  at U in + 1  U (eV)
Gd       the mean of the filled O p levels  -2.058  -2.51    -3.042       3.15

Our DFT code, linear response in r²SCAN+U, polymorph S13, in the lowest state of the search below, with U in = Gd 3.15 eV, cell repeated 2×1×1
Crystal: 96 atoms, lattice volume = 1070.177 Å³
Gd (atom 46 and its equivalents): n₀ = 7.0400, χ₀ = -0.0117 eV⁻¹, χ = -0.0113 eV⁻¹, U = 2.901 eV

Mean energy of the shell's filled levels (eV), polymorph S13, and the U at which r²SCAN+U meets HSE06: U in + (HSE06 − at U in) / (at U in + 1 − at U in)
element  measured from                      HSE06   at U in  at U in + 1  U (eV)
Gd       the mean of the filled O p levels  -2.058  -2.053   -2.59        3.16
